# A search for the full decomposition for F1-1: Cs3K4Hg9Au2Cl27

Its self-consistent runs, the preliminary ones and those for corrections included. Energies and band edges depend on the cutoff and k-points, and different programs and functionals share no zero
| Program | Functional | Cutoff (eV) | Cell | Å³/atom | k-points | Energy (eV) | Pressure (GPa) | Largest force (eV/Å) |
| --- | --- | --- | --- | --- | --- | --- | --- | --- |
| VASP | r2scan+rvv10 (spin) | 500 | Cs2Au2Cl6 | 30.196 | 5 | −198.73638 |  | 0.2678 |
| VASP | r2scan+rvv10 | 600 | Cs2Au2Cl6 | 29.588 | 5 | −198.77891 | 0.004 | 0.0011 |
| VASP | r2scan+rvv10 | 600 | Cs2Au2Cl6 | 29.588 | 13 | −198.85734 | −0.043 | 0.1184 |
| VASP | r2scan+rvv10 | 600 | Cs2Au2Cl6 | 29.588 | 12 | −198.86231 | −0.046 | 0.1346 |
| VASP | r2scan+rvv10 (spin) | 500 | Cs9Hg9Cl27 | 33.381 | 3 | −895.74312 |  | 0.1173 |
| VASP | r2scan+rvv10 | 600 | Cs9Hg9Cl27 | 30.975 | 2 | −896.28238 | 0.043 | 0.0135 |
| VASP | r2scan+rvv10 | 600 | Cs9Hg9Cl27 | 30.975 | 6 | −896.29569 | 0.070 | 0.0196 |
| VASP | r2scan+rvv10 (spin) | 500 | Cs1Hg5Cl11 | 29.889 | 6 | −350.19690 |  | 0.0297 |
| VASP | r2scan+rvv10 | 600 | Cs1Hg5Cl11 | 27.801 | 6 | −350.36322 | 0.005 | 0.0137 |
| VASP | r2scan+rvv10 | 600 | Cs1Hg5Cl11 | 27.801 | 16 | −350.36467 | 0.059 | 0.0124 |
| VASP | r2scan+rvv10 (spin) | 500 | K4Hg4Cl12 | 27.496 | 6 | −324.95660 |  | 0.0364 |
| VASP | r2scan+rvv10 | 600 | K4Hg4Cl12 | 26.038 | 4 | −325.11151 | 0.029 | 0.0058 |
| VASP | r2scan+rvv10 | 600 | K4Hg4Cl12 | 26.038 | 16 | −325.11242 | 0.098 | 0.0093 |
| VASP | r2scan+rvv10 (spin) | 500 | K6Hg10 | 33.719 | 6 | −539.93418 |  | 0.0756 |
| VASP | r2scan+rvv10 | 600 | K6Hg10 | 31.989 | 9 | −540.22527 | −0.000 | 0.0064 |
| VASP | r2scan+rvv10 (spin) | 500 | K6Hg10 | 31.989 | 20 | −540.15238 |  | 0.0207 |
| VASP | r2scan+rvv10 | 500 | K6Hg10 | 31.989 | 20 | −540.15238 |  | 0.0190 |
| VASP | r2scan+rvv10 | 600 | K6Hg10 | 31.989 | 28 | −540.25910 | 0.071 | 0.0446 |
| VASP | r2scan+rvv10 (spin) | 500 | K2Hg4 | 31.706 | 8 | −212.68659 |  | 0.0965 |
| VASP | r2scan+rvv10 | 600 | K2Hg4 | 30.197 | 12 | −212.76719 | −0.013 | 0.0038 |
| VASP | r2scan+rvv10 (spin) | 500 | K2Hg4 | 30.197 | 31 | −212.74854 |  | 0.0980 |
| VASP | r2scan+rvv10 | 500 | K2Hg4 | 30.197 | 31 | −212.74854 |  | 0.1007 |
| VASP | r2scan+rvv10 | 600 | K2Hg4 | 30.197 | 54 | −212.77185 | 0.012 | 0.0795 |
| VASP | r2scan+rvv10 (spin) | 500 | Cs4Au3Hg1 | 41.824 | 8 | −304.45228 |  | 0.0399 |
| VASP | r2scan+rvv10 | 600 | Cs4Au3Hg1 | 40.018 | 12 | −304.48113 | 0.020 | 0.0166 |
| VASP | r2scan+rvv10 (spin) | 500 | Cs4Au3Hg1 | 40.018 | 24 | −304.49098 |  | 0.0429 |
| VASP | r2scan+rvv10 | 500 | Cs4Au3Hg1 | 40.018 | 24 | −304.49098 |  | 0.0440 |
| VASP | r2scan+rvv10 | 600 | Cs4Au3Hg1 | 40.018 | 40 | −304.49680 | 0.046 | 0.0495 |
| VASP | r2scan+rvv10 (spin) | 500 | Cs1Hg4K1 | 35.651 | 8 | −230.82069 |  | 0.0336 |
| VASP | r2scan+rvv10 | 600 | Cs1Hg4K1 | 34.261 | 8 | −230.91298 | −0.025 | 0.0046 |
| VASP | r2scan+rvv10 (spin) | 500 | Cs1Hg4K1 | 34.261 | 21 | −230.81601 |  | 0.0316 |
| VASP | r2scan+rvv10 | 500 | Cs1Hg4K1 | 34.261 | 21 | −230.81601 |  | 0.0335 |
| VASP | r2scan+rvv10 | 600 | Cs1Hg4K1 | 34.261 | 30 | −230.83316 | 0.374 | 0.0314 |
| VASP | r2scan+rvv10 | 600 | Cs1Hg4K1 | 33.914 | 30 | −230.90080 | 0.022 | 0.0067 |
| VASP | r2scan+rvv10 (spin) | 500 | K4Hg6 | 34.839 | 9 | −327.35248 |  | 0.0649 |
| VASP | r2scan+rvv10 | 600 | K4Hg6 | 32.993 | 9 | −327.47074 | −0.032 | 0.0144 |
| VASP | r2scan+rvv10 (spin) | 500 | K4Hg6 | 32.993 | 31 | −327.35950 |  | 0.0497 |
| VASP | r2scan+rvv10 | 500 | K4Hg6 | 32.993 | 31 | −327.35951 |  | 0.0495 |
| VASP | r2scan+rvv10 | 600 | K4Hg6 | 32.993 | 41 | −327.42207 | 0.030 | 0.0619 |
| VASP | r2scan+rvv10 (spin) | 500 | Cs6Hg6Au4 | 37.750 | 6 | −652.28504 |  | 0.0577 |
| VASP | r2scan+rvv10 | 600 | Cs6Hg6Au4 | 35.544 | 9 | −652.37644 | 0.013 | 0.0081 |
| VASP | r2scan+rvv10 (spin) | 500 | Cs6Hg6Au4 | 35.544 | 17 | −652.34278 |  | 0.0222 |
| VASP | r2scan+rvv10 | 500 | Cs6Hg6Au4 | 35.544 | 17 | −652.34278 |  | 0.0220 |
| VASP | r2scan+rvv10 | 600 | Cs6Hg6Au4 | 35.544 | 28 | −652.39361 | −0.011 | 0.0205 |
| VASP | r2scan+rvv10 (spin) | 500 | Cs2Hg4 | 38.196 | 8 | −248.88318 |  | 0.0329 |
| VASP | r2scan+rvv10 | 600 | Cs2Hg4 | 35.843 | 12 | −248.99479 | 0.034 | 0.0039 |
| VASP | r2scan+rvv10 | 600 | Cs2Hg4 | 35.927 | 12 | −248.99497 | 0.002 | 0.0005 |
| VASP | r2scan+rvv10 (spin) | 500 | Cs2Hg4 | 35.927 | 25 | −248.95037 |  | 0.0111 |
| VASP | r2scan+rvv10 | 500 | Cs2Hg4 | 35.927 | 25 | −248.95037 |  | 0.0146 |
| VASP | r2scan+rvv10 | 600 | Cs2Hg4 | 35.927 | 51 | −248.97862 | 0.098 | 0.0196 |
| VASP | r2scan+rvv10 (spin) | 500 | Au1Cs2Hg1 | 43.934 | 12 | −151.74253 |  | 0.0358 |
| VASP | r2scan+rvv10 | 600 | Au1Cs2Hg1 | 42.371 | 16 | −151.76255 | 0.005 | 0.0034 |
| VASP | r2scan+rvv10 (spin) | 500 | Au1Cs2Hg1 | 42.371 | 33 | −151.78915 |  | 0.0281 |
| VASP | r2scan+rvv10 | 500 | Au1Cs2Hg1 | 42.371 | 33 | −151.78915 |  | 0.0263 |
| VASP | r2scan+rvv10 | 600 | Au1Cs2Hg1 | 42.371 | 126 | −151.79743 | 0.050 | 0.0115 |
| VASP | r2scan+rvv10 (spin) | 500 | K6Hg6Au4 | 31.431 | 6 | −543.42090 |  | 0.0781 |
| VASP | r2scan+rvv10 | 600 | K6Hg6Au4 | 29.335 | 9 | −543.62807 | 0.002 | 0.0094 |
| VASP | r2scan+rvv10 (spin) | 500 | K6Hg6Au4 | 29.335 | 20 | −543.55964 |  | 0.0213 |
| VASP | r2scan+rvv10 | 500 | K6Hg6Au4 | 29.335 | 20 | −543.55964 |  | 0.0171 |
| VASP | r2scan+rvv10 | 600 | K6Hg6Au4 | 29.335 | 32 | −543.62578 | 0.040 | 0.0285 |
| VASP | r2scan+rvv10 (spin) | 500 | K6Hg6Au2 | 34.428 | 6 | −443.52871 |  | 0.1608 |
| VASP | r2scan+rvv10 | 600 | K6Hg6Au2 | 32.812 | 9 | −443.74891 | 0.017 | 0.0074 |
| VASP | r2scan+rvv10 (spin) | 500 | K6Hg6Au2 | 32.812 | 22 | −443.67889 |  | 0.0933 |
| VASP | r2scan+rvv10 | 500 | K6Hg6Au2 | 32.812 | 22 | −443.67889 |  | 0.0914 |
| VASP | r2scan+rvv10 | 600 | K6Hg6Au2 | 32.812 | 39 | −443.71845 | 0.047 | 0.0604 |
| VASP | r2scan+rvv10 (spin) | 500 | Cs5Hg1Au4 | 39.834 | 6 | −380.65066 |  | 0.0685 |
| VASP | r2scan+rvv10 (spin) | 600 | Cs5Hg1Au4 | 38.206 | 6 | −380.70786 | 0.016 | 0.0099 |
| VASP | r2scan+rvv10 | 500 | Cs5Hg1Au4 | 38.206 | 15 | −380.71541 |  | 0.0331 |
| VASP | r2scan+rvv10 (spin) | 500 | Cs5Hg1Au4 | 38.206 | 15 | −380.71517 |  | 0.0315 |
| VASP | r2scan+rvv10 (spin) | 500 | Cs5Hg1Au4 | 38.206 | 15 | −380.70659 |  | 0.0246 |
| VASP | r2scan+rvv10 (spin) | 500 | Cs10Hg2Au8 | 38.206 | 10 | −761.42734 |  | 0.0368 |
| VASP | r2scan+rvv10 (spin) | 500 | Cs5Hg1Au4 | 38.206 | 20 | −380.71692 |  | 0.0319 |
| VASP | r2scan+rvv10 (spin) | 500 | Cs5Hg1Au4 | 38.206 | 20 | −380.71695 |  | 0.0354 |
| VASP | r2scan+rvv10 (spin) | 600 | Cs5Hg1Au4 | 38.206 | 25 | −380.73328 | −0.007 | 0.0367 |
| VASP | r2scan+rvv10 (spin) | 600 | Cs5Hg1Au4 | 38.206 | 25 | −380.73329 | −0.005 | 0.0366 |
| VASP | r2scan+rvv10 (spin) | 500 | K4Hg3Au1 | 36.874 | 8 | −229.95292 |  | 0.0656 |
| VASP | r2scan+rvv10 (spin) | 600 | K4Hg3Au1 | 35.432 | 13 | −230.23781 | −0.018 | 0.0047 |
| VASP | r2scan+rvv10 (spin) | 500 | K4Hg3Au1 | 35.432 | 24 | −230.13958 |  | 0.1053 |
| VASP | r2scan+rvv10 | 500 | K4Hg3Au1 | 35.432 | 24 | −230.13958 |  | 0.1038 |
| VASP | r2scan+rvv10 | 600 | K4Hg3Au1 | 35.432 | 40 | −230.16140 | 0.064 | 0.0589 |
| VASP | r2scan+rvv10 (spin) | 500 | Cs4Hg4Au2 | 39.933 | 9 | −401.57494 |  | 0.0558 |
| VASP | r2scan+rvv10 | 600 | Cs4Hg4Au2 | 37.470 | 9 | −401.69831 | −0.011 | 0.0065 |
| VASP | r2scan+rvv10 (spin) | 500 | Cs4Hg4Au2 | 37.470 | 31 | −401.59557 |  | 0.0486 |
| VASP | r2scan+rvv10 | 500 | Cs4Hg4Au2 | 37.470 | 31 | −401.59557 |  | 0.0525 |
| VASP | r2scan+rvv10 | 600 | Cs4Hg4Au2 | 37.470 | 40 | −401.62816 | 0.080 | 0.0360 |
| VASP | r2scan+rvv10 (spin) | 500 | K4Hg2Au2 | 34.851 | 8 | −231.05588 |  | 0.0625 |
| VASP | r2scan+rvv10 | 600 | K4Hg2Au2 | 33.778 | 14 | −231.13331 | −0.004 | 0.0051 |
| VASP | r2scan+rvv10 (spin) | 500 | K4Hg2Au2 | 33.778 | 33 | −231.08058 |  | 0.0584 |
| VASP | r2scan+rvv10 | 500 | K4Hg2Au2 | 33.778 | 33 | −231.08058 |  | 0.0592 |
| VASP | r2scan+rvv10 | 600 | K4Hg2Au2 | 33.778 | 56 | −231.12633 | 0.029 | 0.0357 |
